# Searches of neighbouring compositions: MgHg2B12O21

DFT here is VASP in r²SCAN+rVV10. “The potential” is a learned interatomic potential.

HgB2O4, as DFT relaxed it:
C2/c; a 9.818, b 6.501, c 4.423, α 90.0, β 102.4, γ 90.0
Hg 4e 0.000 0.700 0.750
B 8f 0.293 0.397 0.094
O 8f 0.145 0.687 0.472
O 8f 0.328 0.437 0.416
Hg has 2 O at 2.08 Å; B has 4 O at 1.42–1.55 Å.

The relaxation of HgB2O4 on the coarser k-mesh, printed by the script:
step   energy/eV  volume/Å³  force/(eV/Å)  pressure/GPa  cycles
   1  -200.41924    135.825        0.1956         2.163       9
   2  -200.44559    137.641        0.0175         0.097      11
   3  -200.44589    137.858        0.0075         -0.02      11

VASP's OSZICAR for HgB2O4, on the final 5×4×4 k-mesh:
       N       E                     dE             d eps       ncg     rms          rms(c)
DAV:   1    -0.200465855912E+03   -0.20047E+03   -0.33548E+00  5324   0.215E+01    0.234E+00
DAV:   2    -0.200444095693E+03    0.21760E-01   -0.17856E-01  5916   0.649E+00    0.126E+00
DAV:   3    -0.200445388408E+03   -0.12927E-02   -0.34805E-02  5732   0.165E+00    0.526E-01
DAV:   4    -0.200445452975E+03   -0.64567E-04   -0.42307E-03  5588   0.102E+00    0.322E-01
DAV:   5    -0.200445701943E+03   -0.24897E-03   -0.12898E-03  5668   0.260E-01    0.644E-02
DAV:   6    -0.200445701452E+03    0.49111E-06   -0.11243E-04  5764   0.117E-01    0.268E-02
DAV:   7    -0.200445705602E+03   -0.41507E-05   -0.13041E-05  3708   0.413E-02
   1 F= -.20044571E+03 E0= -.20044571E+03  d E =-.126772E-28

MgB6O10, as DFT relaxed it:
P1; a 4.359, b 4.362, c 9.291, α 82.3, β 89.9, γ 60.2
Mg 0.173 0.575 0.687
B 0.476 0.969 0.533
B 0.542 0.834 0.889
B 0.866 0.182 0.840
B 0.772 0.179 0.234
B 0.367 0.987 0.138
B 0.801 0.321 0.484
O 0.582 0.790 0.041
O 0.826 0.896 0.825
O 0.033 0.028 0.141
O 0.570 0.515 0.834
O 0.792 0.373 0.332
O 0.478 0.139 0.231
O 0.149 0.999 0.547
O 0.514 0.259 0.543
O 0.193 0.152 0.828
O 0.772 0.635 0.543
Mg has 6 O at 2.07–2.10 Å; B has 3 or 4 O at 1.36–1.51 Å.

The relaxation of MgB6O10 on the coarser k-mesh, printed by the script:
step   energy/eV  volume/Å³  force/(eV/Å)  pressure/GPa  cycles
   1  -150.76296    152.297        0.1176         0.695       8
   2  -150.76062    149.472        0.1178         1.525      12
   3   -150.7695    151.517        0.0153        -0.125      11

VASP's OSZICAR for MgB6O10, on the final 6×6×3 k-mesh:
       N       E                     dE             d eps       ncg     rms          rms(c)
DAV:   1    -0.150775834187E+03   -0.15078E+03   -0.28684E+00  8896   0.183E+01    0.119E+00
DAV:   2    -0.150769259150E+03    0.65750E-02   -0.85450E-02 10296   0.263E+00    0.677E-01
DAV:   3    -0.150769499814E+03   -0.24066E-03   -0.23022E-02 10720   0.112E+00    0.199E-01
DAV:   4    -0.150769498316E+03    0.14980E-05   -0.11152E-03 11168   0.418E-01    0.119E-01
DAV:   5    -0.150769500778E+03   -0.24616E-05   -0.12492E-03 11208   0.422E-01    0.421E-02
DAV:   6    -0.150769477967E+03    0.22810E-04   -0.19352E-04 10328   0.159E-01    0.216E-02
DAV:   7    -0.150769481648E+03   -0.36803E-05   -0.72287E-05 10968   0.715E-02    0.937E-03
DAV:   8    -0.150769481233E+03    0.41487E-06   -0.44082E-06  5912   0.345E-02
   1 F= -.15076948E+03 E0= -.15076948E+03  d E =-.851083E-29

MgHgB2O5, as DFT relaxed it:
P-1; a 3.159, b 6.695, c 9.416, α 99.0, β 96.4, γ 90.6
Mg 2i 0.716 0.182 0.949
Hg 2i 0.749 0.239 0.578
B 2i 0.856 0.144 0.260
B 2i 0.806 0.565 0.824
O 2i 0.300 0.639 0.216
O 2i 0.253 0.335 0.048
O 2i 0.018 0.342 0.282
O 2i 0.269 0.927 0.620
O 2i 0.806 0.018 0.132
Mg has 6 O at 2.02–2.18 Å; Hg has 2 O at 2.01 Å; B has 3 O at 1.32–1.41 Å.

The relaxation of MgHgB2O5 on the coarser k-mesh, printed by the script:
step   energy/eV  volume/Å³  force/(eV/Å)  pressure/GPa  cycles
   1  -233.12313    196.599        0.3961         0.558       9
   2  -233.11344    192.683        0.3957         2.116      11
   3  -233.14662    195.473        0.0387         0.091      10
   4  -233.14749    195.377        0.0102         0.095      12

VASP's OSZICAR for MgHgB2O5, on the final 7×4×3 k-mesh:
       N       E                     dE             d eps       ncg     rms          rms(c)
DAV:   1    -0.233181190100E+03   -0.23318E+03   -0.29539E+00  8376   0.152E+01    0.215E+00
DAV:   2    -0.233150961191E+03    0.30229E-01   -0.20023E-01 10912   0.451E+00    0.102E+00
DAV:   3    -0.233147044955E+03    0.39162E-02   -0.38119E-02 10560   0.159E+00    0.433E-01
DAV:   4    -0.233146767630E+03    0.27733E-03   -0.53016E-03 10872   0.696E-01    0.205E-01
DAV:   5    -0.233146691500E+03    0.76131E-04   -0.67014E-04 10584   0.211E-01    0.790E-02
DAV:   6    -0.233146707923E+03   -0.16424E-04   -0.20465E-04 10376   0.120E-01    0.729E-02
DAV:   7    -0.233146712602E+03   -0.46788E-05   -0.10813E-05  6640   0.329E-02
   1 F= -.23314671E+03 E0= -.23314671E+03  d E =-.344324E-85

MgHg2B6O12, as DFT relaxed it:
P-1; a 6.562, b 7.767, c 7.913, α 95.6, β 97.7, γ 98.6
Mg 2i 0.654 0.399 0.824
Hg 2i 0.655 0.970 0.841
Hg 2i 0.046 0.715 0.471
B 2i 0.620 0.876 0.407
B 2i 0.799 0.700 0.089
B 2i 0.865 0.964 0.213
B 2i 0.703 0.399 0.197
B 2i 0.961 0.284 0.136
B 2i 0.468 0.377 0.433
O 2i 0.749 0.294 0.042
O 2i 0.657 0.572 0.158
O 2i 0.581 0.149 0.674
O 2i 0.022 0.199 0.776
O 2i 0.864 0.627 0.935
O 2i 0.775 0.000 0.367
O 2i 0.631 0.464 0.581
O 2i 0.078 0.599 0.706
O 2i 0.008 0.889 0.831
O 2i 0.677 0.769 0.525
O 2i 0.703 0.862 0.073
O 2i 0.545 0.315 0.280
Mg has 5 O at 2.03–2.13 Å; Hg has 3 O at 2.08–2.49 Å; B has 3 or 4 O at 1.36–1.56 Å.

The relaxation of MgHg2B6O12 on the coarser k-mesh, printed by the script:
step   energy/eV  volume/Å³  force/(eV/Å)  pressure/GPa  cycles
   1  -522.37656    388.591         0.262         1.807       9
   2  -522.42931    391.666        0.0447         0.083      11
   3  -522.43011    392.316         0.037        -0.049      11

VASP's OSZICAR for MgHg2B6O12, on the final 4×3×3 k-mesh:
       N       E                     dE             d eps       ncg     rms          rms(c)
DAV:   1    -0.522473301783E+03   -0.52247E+03   -0.71473E+00  8288   0.159E+01    0.279E+00
DAV:   2    -0.522434525320E+03    0.38776E-01   -0.39598E-01 10408   0.390E+00    0.170E+00
DAV:   3    -0.522433046459E+03    0.14789E-02   -0.95688E-02 10200   0.168E+00    0.593E-01
DAV:   4    -0.522432657145E+03    0.38931E-03   -0.98186E-03 10520   0.661E-01    0.333E-01
DAV:   5    -0.522432942796E+03   -0.28565E-03   -0.11929E-03 10256   0.177E-01    0.614E-02
DAV:   6    -0.522432960425E+03   -0.17629E-04   -0.11025E-04 10232   0.635E-02    0.422E-02
DAV:   7    -0.522432969556E+03   -0.91311E-05   -0.15895E-05  5320   0.248E-02
   1 F= -.52243297E+03 E0= -.52243297E+03  d E =-.115623E-16

Hg3B2O6, as DFT relaxed it:
R-3c; a 8.980, b 8.980, c 12.574, α 90.0, β 90.0, γ 120.0
Hg 18e 0.025 0.333 0.083
B 12c 0.333 0.667 0.781
O 36f 0.410 0.843 0.552
Hg has 2 O at 2.03 Å; B has 3 O at 1.37 Å.

The relaxation of Hg3B2O6 on the coarser k-mesh, printed by the script:
step   energy/eV  volume/Å³  force/(eV/Å)  pressure/GPa  cycles
   1  -422.30061    306.174        0.0598        -1.472       9
   2   -422.3358    300.803        0.0656        -0.885      11
   3  -422.35924    296.984        0.0429         -0.46      11
   4  -422.37146    293.659        0.0149        -0.095      10
   5  -422.37239    292.736        0.0029        -0.012      11

VASP's OSZICAR for Hg3B2O6, on the final 4×4×4 k-mesh:
       N       E                     dE             d eps       ncg     rms          rms(c)
DAV:   1    -0.422461781307E+03   -0.42246E+03   -0.45256E+00  4428   0.160E+01    0.314E+00
DAV:   2    -0.422370877629E+03    0.90904E-01   -0.34710E-01  5016   0.438E+00    0.144E+00
DAV:   3    -0.422371740471E+03   -0.86284E-03   -0.53120E-02  4984   0.129E+00    0.644E-01
DAV:   4    -0.422372676241E+03   -0.93577E-03   -0.63396E-03  4968   0.608E-01    0.291E-01
DAV:   5    -0.422372402410E+03    0.27383E-03   -0.13146E-03  5144   0.311E-01    0.135E-01
DAV:   6    -0.422372448688E+03   -0.46278E-04   -0.18433E-04  4480   0.674E-02    0.386E-02
DAV:   7    -0.422372447271E+03    0.14168E-05   -0.16599E-05  2736   0.487E-02
   1 F= -.42237245E+03 E0= -.42237245E+03  d E =-.805607E-76

B2O3, as DFT relaxed it:
Cmc21; a 7.787, b 4.596, c 4.124, α 90.0, β 90.0, γ 90.0
B 8b 0.664 0.339 0.432
O 4a 0.000 0.750 0.502
O 8b 0.293 0.631 0.580
B has 4 O at 1.38–1.51 Å.

The relaxation of B2O3 on the coarser k-mesh, printed by the script:
step  energy/eV  volume/Å³  force/(eV/Å)  pressure/GPa  cycles
   1  -89.48263      74.31        0.0625        -0.774       8
   2  -89.48444     73.675        0.0292        -0.031       9
   3  -89.48498     73.806        0.0028         0.015       9

VASP's OSZICAR for B2O3, on the final 6×6×6 k-mesh:
       N       E                     dE             d eps       ncg     rms          rms(c)
DAV:   1    -0.894939209271E+02   -0.89494E+02   -0.18401E+00  5272   0.190E+01    0.110E+00
DAV:   2    -0.894844545687E+02    0.94664E-02   -0.88854E-02  6264   0.454E+00    0.586E-01
DAV:   3    -0.894848408208E+02   -0.38625E-03   -0.20104E-02  6680   0.136E+00    0.250E-01
DAV:   4    -0.894852429996E+02   -0.40218E-03   -0.37626E-03  6752   0.135E+00    0.137E-01
DAV:   5    -0.894849181145E+02    0.32489E-03   -0.10006E-03  6608   0.659E-01    0.170E-02
DAV:   6    -0.894849621273E+02   -0.44013E-04   -0.33806E-04  6504   0.132E-01    0.256E-02
DAV:   7    -0.894849565060E+02    0.56213E-05   -0.17008E-05  6088   0.830E-02    0.844E-03
DAV:   8    -0.894849565926E+02   -0.86624E-07   -0.44183E-06  3600   0.267E-02
   1 F= -.89484957E+02 E0= -.89484957E+02  d E =-.510756E-11

Mg2B2O5, as DFT relaxed it:
P-1; a 3.089, b 6.142, c 9.161, α 104.3, β 90.1, γ 92.2
Mg 2i 0.231 0.209 0.853
Mg 2i 0.735 0.374 0.603
B 2i 0.800 0.318 0.143
B 2i 0.834 0.880 0.669
O 2i 0.279 0.907 0.320
O 2i 0.236 0.305 0.447
O 2i 0.938 0.137 0.199
O 2i 0.272 0.725 0.006
O 2i 0.758 0.522 0.242
Mg has 6 O at 1.97–2.21 Å; B has 3 O at 1.34–1.43 Å.

The relaxation of Mg2B2O5 on the coarser k-mesh, printed by the script:
step   energy/eV  volume/Å³  force/(eV/Å)  pressure/GPa  cycles
   1  -155.12258    170.985        0.1139        -1.694       7
   2  -155.14025     168.16        0.0233         0.024       9
   3  -155.14077     168.26        0.0145         0.112       9

VASP's OSZICAR for Mg2B2O5, on the final 8×4×3 k-mesh:
       N       E                     dE             d eps       ncg     rms          rms(c)
DAV:   1    -0.155168385979E+03   -0.15517E+03   -0.24564E+00  8192   0.147E+01    0.122E+00
DAV:   2    -0.155141442292E+03    0.26944E-01   -0.11906E-01  9728   0.320E+00    0.629E-01
DAV:   3    -0.155140936010E+03    0.50628E-03   -0.31013E-02 10312   0.105E+00    0.342E-01
DAV:   4    -0.155141690260E+03   -0.75425E-03   -0.96053E-03 10000   0.971E-01    0.181E-01
DAV:   5    -0.155140837919E+03    0.85234E-03   -0.26584E-03 10000   0.434E-01    0.235E-02
DAV:   6    -0.155140873877E+03   -0.35959E-04   -0.24363E-04  9864   0.927E-02    0.169E-02
DAV:   7    -0.155140874403E+03   -0.52620E-06   -0.45867E-06  6296   0.300E-02
   1 F= -.15514087E+03 E0= -.15514087E+03  d E =-.268918E-19

HgO, as DFT relaxed it:
Pnma; a 6.643, b 5.510, c 3.526, α 90.0, β 90.0, γ 90.0
Hg 4c 0.615 0.750 0.749
O 4c 0.864 0.750 0.085
Hg has 2 O at 2.03–2.04 Å.

The relaxation of HgO on the coarser k-mesh, printed by the script:
step   energy/eV  volume/Å³  force/(eV/Å)  pressure/GPa  cycles
   1  -221.35669    133.957        0.0763        -1.792       9
   2  -221.37649    131.292        0.0732        -1.032      11
   3  -221.39059    128.233        0.0065         0.202      13
   4  -221.39096    128.588        0.0019         0.152      13
   5  -221.39083    129.062        0.0023        -0.042      12

VASP's OSZICAR for HgO, on the final 7×4×4 k-mesh:
       N       E                     dE             d eps       ncg     rms          rms(c)
DAV:   1    -0.221415066684E+03   -0.22142E+03   -0.15884E+00  6824   0.135E+01    0.219E+00
DAV:   2    -0.221392512918E+03    0.22554E-01   -0.14449E-01  8128   0.366E+00    0.125E+00
DAV:   3    -0.221391704587E+03    0.80833E-03   -0.10939E-02  7768   0.140E+00    0.513E-01
DAV:   4    -0.221391571836E+03    0.13275E-03   -0.11739E-03  7304   0.272E-01    0.102E-01
DAV:   5    -0.221391577739E+03   -0.59038E-05   -0.22545E-04  7704   0.161E-01    0.442E-02
DAV:   6    -0.221391578743E+03   -0.10038E-05   -0.20376E-05  5808   0.563E-02
   1 F= -.22139158E+03 E0= -.22139158E+03  d E =-.292904-116

The lowest states of the two searches for HgB4O7, in the potential:
group  atoms  Å³/atom  meV/atom
Pmn21     24     8.01       0.0
Pmn21     24     8.01       0.0
C2/c      24     8.66       4.5
C2/c      24     8.15       6.4
C2/c      24     8.15       6.4
P21       24     8.62      10.0
P21       24     8.62      10.0
C2/c      24    10.02      12.5
P1        48    11.34      16.3
Cmcm      24     8.18      17.1
Cmcm      24     8.18      17.1
P1        24     8.11      18.5

The lowest of them:
Pmn21; a 10.606, b 4.353, c 4.164, α 90.0, β 90.0, γ 90.0
Hg 2a 0.500 0.323 0.582
B 4b 0.749 0.674 0.614
B 4b 0.880 0.173 0.593
O 4b 0.362 0.149 0.170
O 4b 0.367 0.772 0.752
O 2a 0.000 0.278 0.704
O 4b 0.776 0.362 0.756
Hg has 5 O at 2.35–2.51 Å; B has 4 O at 1.42–1.53 Å.

The lowest states of the two searches for MgB4O7, in the potential:
group  atoms  Å³/atom  meV/atom
Cmcm      24     7.45       0.0
Cmcm      24     7.45       0.0
Fmm2      12     7.96       1.9
Fmm2      12     7.96       1.9
C2/c      24     7.46      14.4
C2/c      24     7.46      14.4
R-3c      24     8.91      24.9
R-3c      24     8.90      24.9
C2/m      24     7.42      27.0
C2/m      24     7.42      27.0
R3        24     8.91      30.7
Fdd2      24     7.50      32.4

The lowest of them:
Cmcm; a 10.779, b 6.482, c 5.118, α 90.0, β 90.0, γ 90.0
Mg 4c 0.000 0.731 0.250
B 8g 0.118 0.695 0.750
B 8e 0.703 0.500 0.000
O 8g 0.219 0.523 0.750
O 16h 0.128 0.818 0.980
O 4c 0.000 0.419 0.250
Mg has 5 O at 2.02–2.03 Å; B has 4 O at 1.43–1.56 Å.

The lowest states of the two searches for HgB6O10, in the potential:
group  atoms  Å³/atom  meV/atom
P1        17     9.77       0.0
P1        34    10.36       1.0
P1        34    10.58       1.3
P1        17    11.23       1.8
P1        17    11.36       3.3
P1        34    10.27       5.5
P-1       17     9.85       5.7
C2        17    10.02       6.2
P1        17    11.42      11.4
P1        17    12.31      11.5
P21       34     9.82      12.9
C2        17     9.86      13.3

The lowest of them:
P1; a 4.242, b 5.500, c 7.326, α 82.7, β 82.1, γ 80.7
Hg 0.040 0.033 0.034
B 0.840 0.692 0.357
B 0.578 0.337 0.403
B 0.582 0.156 0.705
B 0.021 0.820 0.617
B 0.242 0.508 0.876
B 0.647 0.552 0.088
O 0.780 0.478 0.460
O 0.990 0.854 0.428
O 0.859 0.992 0.731
O 0.454 0.174 0.540
O 0.448 0.266 0.857
O 0.200 0.622 0.690
O 0.944 0.431 0.986
O 0.398 0.667 0.972
O 0.517 0.363 0.226
O 0.742 0.752 0.184
Hg has 5 O at 2.15–2.49 Å; B has 3 or 4 O at 1.32–1.52 Å.

The lowest states of the two searches for HgB2O4, in the potential:
group  atoms  Å³/atom  meV/atom
C2/c      14     9.70       0.0
C2/c      14     9.70       0.0
P1        56     9.74       6.6
P-1       28    10.11       7.3
P-1       14    11.10       9.6
P21       14     9.60      10.1
P-1       28    10.03      11.8
P-1       28    10.03      11.8
P1        28     9.81      13.1
P1        14     9.64      14.4
P-1       14    10.55      15.3
Pbcm      28    10.79      16.0

The lowest of them:
C2/c; a 9.769, b 6.454, c 4.412, α 90.0, β 102.4, γ 90.0
Hg 4e 0.000 0.704 0.750
B 8f 0.293 0.396 0.094
O 8f 0.145 0.686 0.473
O 8f 0.330 0.436 0.419
Hg has 4 O at 2.06–2.47 Å; B has 4 O at 1.42–1.54 Å.

The lowest states of the two searches for Hg2B6O11, in the potential:
group  atoms  Å³/atom  meV/atom
P-1       38     9.81       0.0
P1        38     9.67       2.8
P21       38    11.13       2.9
P-1       38     9.81       4.3
P1        38    10.71       4.8
P1        38     9.69       6.2
P21       38    12.03       7.9
P1        38    11.40      11.1
P1        19    11.09      11.8
P1        38     9.70      13.2
P1        38     9.88      15.5
P1        38    11.33      16.2

The lowest of them:
P-1; a 6.490, b 7.882, c 8.082, α 100.7, β 104.3, γ 105.1
Hg 2i 0.720 0.247 0.995
Hg 2i 0.239 0.244 0.487
B 2i 0.819 0.889 0.136
B 2i 0.070 0.514 0.303
B 2i 0.676 0.376 0.354
B 2i 0.321 0.392 0.142
B 2i 0.604 0.030 0.329
B 2i 0.181 0.864 0.325
O 2i 0.046 0.943 0.204
O 2i 0.703 0.001 0.187
O 2i 0.684 0.733 0.006
O 2i 0.843 0.375 0.259
O 2i 0.049 0.689 0.320
O 2i 0.210 0.494 0.467
O 2i 0.859 0.553 0.852
O 2i 0.483 0.535 0.724
O 2i 0.387 0.868 0.271
O 2i 0.557 0.197 0.356
O 2i 0.751 0.010 0.494
Hg has 2 O at 2.03–2.06 Å; B has 3 or 4 O at 1.35–1.54 Å.

The lowest states of the two searches for HgB8O13, in the potential:
group  atoms  Å³/atom  meV/atom
P1        22     9.98       0.0
P1        22    10.20      11.1
P1        22    11.15      14.3
P1        22    11.02      14.6
P1        22    10.45      14.9
P1        22    10.73      15.0
P1        22    10.73      15.0
C2        22    10.00      15.2
P1        22    11.18      16.4
P1        44    10.63      19.1
P1        44    10.93      20.6
P1        22    10.54      20.7

The lowest of them:
P1; a 4.319, b 4.320, c 13.647, α 86.5, β 84.0, γ 60.1
Hg 0.375 0.677 0.449
B 0.309 0.278 0.613
B 0.122 0.245 0.224
B 0.613 0.831 0.818
B 0.113 0.892 0.021
B 0.694 0.492 0.093
B 0.887 0.075 0.688
B 0.702 0.027 0.296
B 0.384 0.431 0.889
O 0.796 0.208 0.033
O 0.381 0.806 0.081
O 0.606 0.517 0.830
O 0.877 0.825 0.753
O 0.203 0.080 0.676
O 0.019 0.040 0.282
O 0.437 0.236 0.236
O 0.905 0.498 0.160
O 0.127 0.464 0.536
O 0.123 0.661 0.956
O 0.698 0.825 0.374
O 0.391 0.115 0.878
O 0.622 0.274 0.628
Hg has 2 O at 1.98–1.99 Å; B has 3 O at 1.34–1.39 Å.

The lowest states of the two searches for MgB6O10, in the potential:
group  atoms  Å³/atom  meV/atom
P1        17     8.96       0.0
P1        34     9.01      11.2
P1        34     9.14      16.5
C2        17     9.06      22.3
P1        34     9.03      25.7
P-1       17     8.81      27.1
P-1       17     9.12      31.0
P1        17     9.16      31.7
P1        17     9.03      32.6
Cm        17     7.62      34.3
P1        34     9.17      36.2
P1        17     8.72      36.6

The lowest of them:
P1; a 4.351, b 4.355, c 9.353, α 82.9, β 89.9, γ 60.2
Mg 0.172 0.575 0.687
B 0.477 0.964 0.534
B 0.538 0.841 0.887
B 0.862 0.188 0.839
B 0.777 0.173 0.235
B 0.367 0.991 0.137
B 0.804 0.314 0.486
O 0.581 0.800 0.038
O 0.820 0.902 0.822
O 0.033 0.032 0.139
O 0.566 0.521 0.833
O 0.800 0.362 0.335
O 0.483 0.132 0.233
O 0.149 0.996 0.548
O 0.515 0.255 0.544
O 0.190 0.156 0.828
O 0.772 0.630 0.544
Mg has 6 O at 2.06–2.10 Å; B has 3 or 4 O at 1.35–1.50 Å.

The lowest states of the two searches for MgHg2B6O12, in the potential:
group  atoms  Å³/atom  meV/atom
P-1       42     9.25       0.0
P-1       42     9.25       0.0
P1        42     9.36       5.6
P1        42     9.36       5.6
P1        42     9.38       6.2
P1        42     9.38       6.2
P1        42     9.40       7.2
P1        42     9.40       7.2
P1        42     9.31       7.5
P1        42     9.31       7.5
P-1       42     9.26       8.2
P-1       42     9.26       8.2

The lowest of them:
P-1; a 6.550, b 7.720, c 7.892, α 95.5, β 97.7, γ 98.4
Mg 2i 0.654 0.398 0.825
Hg 2i 0.656 0.966 0.840
Hg 2i 0.045 0.717 0.472
B 2i 0.621 0.877 0.406
B 2i 0.800 0.699 0.089
B 2i 0.867 0.963 0.213
B 2i 0.704 0.398 0.197
B 2i 0.961 0.284 0.137
B 2i 0.468 0.377 0.434
O 2i 0.749 0.292 0.043
O 2i 0.657 0.571 0.157
O 2i 0.580 0.146 0.675
O 2i 0.022 0.201 0.774
O 2i 0.864 0.626 0.935
O 2i 0.777 0.002 0.367
O 2i 0.630 0.463 0.581
O 2i 0.078 0.601 0.704
O 2i 0.004 0.890 0.830
O 2i 0.678 0.768 0.524
O 2i 0.705 0.862 0.073
O 2i 0.544 0.314 0.280
Mg has 5 O at 2.03–2.13 Å; Hg has 3 or 4 O at 2.06–2.46 Å; B has 3 or 4 O at 1.36–1.55 Å.

The lowest states of the two searches for MgHgB2O5, in the potential:
group  atoms  Å³/atom  meV/atom
P-1       18    10.92       0.0
P-1       18    10.92       0.0
P21       18    10.95       0.2
P1        18    10.95       0.2
C2/c      18    10.97       1.2
C2/c      18    10.96       1.2
C2        18    10.86       7.4
C2        18    10.86       7.4
P1        18    10.80      11.5
P1        18    10.80      11.5
P-1       18    11.95      11.6
P1        18    10.77      17.1

The lowest of them:
P-1; a 3.188, b 6.682, c 9.399, α 99.2, β 95.7, γ 90.8
Mg 2i 0.717 0.183 0.950
Hg 2i 0.752 0.235 0.579
B 2i 0.852 0.144 0.261
B 2i 0.811 0.565 0.823
O 2i 0.293 0.640 0.217
O 2i 0.250 0.335 0.048
O 2i 0.013 0.342 0.283
O 2i 0.267 0.928 0.618
O 2i 0.799 0.019 0.132
Mg has 6 O at 2.03–2.18 Å; Hg has 2 O at 1.98–1.99 Å; B has 3 O at 1.32–1.41 Å.

The lowest states of the two searches for Mg2HgB6O12, in the potential:
group  atoms  Å³/atom  meV/atom
P-1       42     8.85       0.0
P-1       42     8.38       9.9
P-1       42     8.38       9.9
P-1       42     8.39      11.4
P-1       42     8.39      11.4
P1        42     8.72      12.5
P1        42     8.72      12.5
P-1       42     8.42      13.0
P-1       42     8.41      13.0
Cm        42     8.19      14.4
P1        42     8.89      14.5
Cc        42     8.26      15.5

The lowest of them:
P-1; a 6.455, b 7.454, c 7.901, α 95.0, β 98.4, γ 96.2
Mg 2i 0.335 0.624 0.679
Mg 2i 0.330 0.081 0.685
Hg 2i 0.960 0.280 0.030
B 2i 0.618 0.887 0.896
B 2i 0.127 0.040 0.296
B 2i 0.031 0.715 0.360
B 2i 0.530 0.626 0.066
B 2i 0.301 0.605 0.306
B 2i 0.792 0.699 0.582
O 2i 0.247 0.715 0.453
O 2i 0.422 0.879 0.809
O 2i 0.856 0.619 0.427
O 2i 0.710 0.875 0.561
O 2i 0.671 0.777 0.024
O 2i 0.980 0.893 0.324
O 2i 0.981 0.786 0.716
O 2i 0.787 0.001 0.861
O 2i 0.920 0.398 0.797
O 2i 0.537 0.306 0.776
O 2i 0.366 0.543 0.921
O 2i 0.352 0.426 0.346
Mg has 4 or 5 O at 1.96–2.12 Å; Hg has 3 O at 2.10–2.44 Å; B has 3 or 4 O at 1.34–1.54 Å.
